# A search for the easiest hydrolysis for F3-1: MnVFeCl8

Its self-consistent runs, the preliminary ones and those for corrections included. Energies and band edges depend on the program, functional, cutoff and k-points
| Program | Functional | Cutoff (eV) | Cell | Å³/atom | k-points | Energy (eV) | Pressure (GPa) | Largest force (eV/Å) |
| --- | --- | --- | --- | --- | --- | --- | --- | --- |
| VASP | r2scan+rvv10 (spin) | 500 | Fe2Cl6 | 23.639 | 5 | −72.81501 |  | 1.9935 |
| VASP | r2scan+rvv10 (spin) | 600 | Fe2Cl6 | 23.053 | 5 | −74.01605 | −0.038 | 0.0074 |
| VASP | r2scan+rvv10 (spin) | 600 | Fe2Cl6 | 22.939 | 6 | −74.01601 | −0.054 | 0.0102 |
| VASP | r2scan+rvv10 | 500 | Fe2Cl6 | 22.939 | 5 | −70.11770 |  | 1.3716 |
| VASP | r2scan+rvv10 (spin) | 500 | Fe2Cl6 | 22.939 | 5 | −73.87431 |  | 0.0053 |
| VASP | r2scan+rvv10 (spin) | 500 | Fe2Cl6 | 22.939 | 5 | −73.87351 |  | 0.0837 |
| VASP | r2scan+rvv10 (spin) | 500 | Fe4Cl12 | 22.939 | 4 | −147.77369 |  | 0.0050 |
| VASP | r2scan+rvv10 (spin) | 500 | Fe2Cl6 | 22.939 | 8 | −73.87409 |  | 0.0057 |
| VASP | r2scan+rvv10 (spin) | 500 | Fe4Cl12 | 22.939 | 4 | −147.74417 |  | 0.0846 |
| VASP | r2scan+rvv10 (spin) | 600 | Fe2Cl6 | 22.939 | 19 | −74.01646 | −0.262 | 0.0858 |
| VASP | r2scan+rvv10 (spin) | 600 | Fe4Cl12 | 22.939 | 10 | −148.05863 | −0.059 | 0.0073 |
| VASP | r2scan+rvv10 (spin) | 500 | Fe2Cl6 | 23.639 | 15 | −72.81536 |  | 1.9939 |
| VASP | r2scan+rvv10 (spin) | 500 | Fe2Cl6 | 23.639 | 15 | −72.89613 |  | 1.8177 |
| VASP | r2scan+rvv10 (spin) | 500 | Fe4Cl12 | 23.639 | 9 | −145.63544 |  | 1.9978 |
| VASP | r2scan+rvv10 (spin) | 500 | Fe2Cl6 | 23.639 | 18 | −72.81483 |  | 1.9933 |
| VASP | r2scan+rvv10 (spin) | 600 | Fe4Cl12 | 22.828 | 4 | −148.06061 | 0.024 | 0.0078 |
| VASP | r2scan+rvv10 (spin) | 600 | Fe4Cl12 | 22.706 | 4 | −148.05944 | 0.000 | 0.0036 |
| VASP | r2scan+rvv10 (spin) | 500 | Mn1Cl2 | 24.195 | 10 | −32.47869 |  | 0.0380 |
| VASP | r2scan+rvv10 (spin) | 600 | Mn1Cl2 | 22.569 | 8 | −32.50898 | 0.082 | 0.0157 |
| VASP | r2scan+rvv10 (spin) | 600 | Mn1Cl2 | 22.553 | 8 | −32.50903 | 0.002 | 0.0006 |
| VASP | r2scan+rvv10 (spin) | 500 | Mn2Cl4 | 22.553 | 13 | −64.99451 |  | 0.0136 |
| VASP | r2scan+rvv10 (spin) | 500 | Mn1Cl2 | 22.553 | 10 | −32.49599 |  | 0.0049 |
| VASP | r2scan+rvv10 (spin) | 500 | Mn2Cl4 | 22.553 | 8 | −64.99296 |  | 0.0046 |
| VASP | r2scan+rvv10 (spin) | 500 | Mn1Cl2 | 22.553 | 16 | −32.49585 |  | 0.0043 |
| VASP | r2scan+rvv10 (spin) | 500 | Mn2Cl4 | 22.553 | 21 | −64.99562 |  | 0.0139 |
| VASP | r2scan+rvv10 (spin) | 500 | Mn1Cl2 | 22.553 | 20 | −32.49615 |  | 0.0044 |
| VASP | r2scan+rvv10 (spin) | 500 | Mn4Cl8 | 22.553 | 13 | −129.99299 |  | 0.0293 |
| VASP | r2scan+rvv10 (spin) | 600 | Mn1Cl2 | 22.553 | 40 | −32.50900 | 0.149 | 0.0008 |
| VASP | r2scan+rvv10 (spin) | 500 | V2Cl6 | 25.586 | 10 | −79.27034 |  | 0.1857 |
| VASP | r2scan+rvv10 (spin) | 600 | V2Cl6 | 22.482 | 10 | −79.49332 | 0.004 | 0.0061 |
| VASP | r2scan+rvv10 (spin) | 600 | V2Cl6 | 22.504 | 10 | −79.49309 | −0.001 | 0.0041 |
| VASP | r2scan+rvv10 (spin) | 600 | V2Cl6 | 22.504 | 64 | −79.49449 | 0.080 | 0.0032 |
| VASP | r2scan+rvv10 | 500 | V2Cl6 | 22.504 | 22 | −76.93563 |  | 0.1501 |
| VASP | r2scan+rvv10 (spin) | 500 | V2Cl6 | 22.504 | 22 | −79.44857 |  | 0.0051 |
| VASP | r2scan+rvv10 (spin) | 500 | V2Cl6 | 22.504 | 22 | −79.39976 |  | 0.1959 |
| VASP | r2scan+rvv10 (spin) | 500 | V4Cl12 | 22.504 | 14 | −158.87704 |  | 0.0313 |
| VASP | r2scan+rvv10 (spin) | 500 | V2Cl6 | 22.504 | 24 | −79.44858 |  | 0.0041 |
| VASP | r2scan+rvv10 (spin) | 500 | V4Cl12 | 22.504 | 14 | −158.84172 |  | 0.0554 |
| VASP | r2scan+rvv10 (spin) | 500 | V4Cl12 | 22.504 | 12 | −158.89643 |  | 0.0048 |
| VASP | r2scan+rvv10 (spin) | 500 | V4Cl12 | 22.504 | 16 | −158.87524 |  | 0.0350 |
| VASP | r2scan+rvv10 (spin) | 600 | V2Cl6 | 22.504 | 39 | −79.49437 | 0.079 | 0.0037 |
| VASP | r2scan+rvv10 (spin) | 500 | Fe6Cl18 | 25.217 | 3 | −221.18071 |  | 0.1863 |
| VASP | r2scan+rvv10 (spin) | 600 | Fe6Cl18 | 23.077 | 3 | −222.03299 | −0.077 | 0.0079 |
| VASP | r2scan+rvv10 (spin) | 600 | Fe6Cl18 | 22.957 | 3 | −222.03415 | −0.021 | 0.0095 |
| VASP | r2scan+rvv10 | 500 | Fe6Cl18 | 22.957 | 3 | −210.38600 |  | 1.3853 |
| VASP | r2scan+rvv10 (spin) | 500 | Fe6Cl18 | 22.957 | 3 | −221.60553 |  | 0.0132 |
| VASP | r2scan+rvv10 (spin) | 500 | Fe6Cl18 | 22.957 | 3 | −221.59610 |  | 0.0898 |
| VASP | r2scan+rvv10 (spin) | 500 | Fe6Cl18 | 22.957 | 4 | −221.62916 |  | 0.0142 |
| VASP | r2scan+rvv10 (spin) | 600 | Fe6Cl18 | 22.957 | 17 | −222.06373 | 0.003 | 0.0123 |
| VASP | r2scan+rvv10 (spin) | 500 | Fe6Cl18 | 25.217 | 9 | −221.18269 |  | 0.1881 |
| VASP | r2scan+rvv10 (spin) | 500 | Fe6Cl18 | 25.217 | 9 | −221.09900 |  | 0.2598 |
| VASP | r2scan+rvv10 (spin) | 500 | Fe6Cl18 | 25.217 | 17 | −221.18735 |  | 0.1936 |
| VASP | r2scan+rvv10 (spin) | 500 | Mn3V1Cl8 | 25.228 | 7 | −129.81503 |  | 0.0451 |
| VASP | r2scan+rvv10 (spin) | 600 | Mn3V1Cl8 | 22.423 | 7 | −130.03988 | −0.002 | 0.0121 |
| VASP | r2scan+rvv10 (spin) | 600 | Mn3V1Cl8 | 22.337 | 7 | −130.04489 | 0.006 | 0.0041 |
| VASP | r2scan+rvv10 (spin) | 500 | Mn3V1Cl8 | 22.337 | 7 | −130.05174 |  | 0.0410 |
| VASP | r2scan+rvv10 (spin) | 500 | Mn3V1Cl8 | 22.337 | 7 | −129.98259 |  | 0.0047 |
| VASP | r2scan+rvv10 (spin) | 500 | Mn3V1Cl8 | 22.337 | 10 | −130.01030 |  | 0.0221 |
| VASP | r2scan+rvv10 (spin) | 500 | Mn6V2Cl16 | 22.337 | 6 | −259.98140 |  | 0.0106 |
| VASP | r2scan+rvv10 (spin) | 500 | Mn3V1Cl8 | 22.337 | 12 | −129.98291 |  | 0.0053 |
| VASP | r2scan+rvv10 (spin) | 500 | Mn6V2Cl16 | 22.337 | 6 | −260.11676 |  | 0.0396 |
| VASP | r2scan+rvv10 (spin) | 600 | Mn3V1Cl8 | 22.115 | 7 | −130.12163 | 0.035 | 0.0145 |
| VASP | r2scan+rvv10 (spin) | 600 | Mn6V2Cl16 | 22.119 | 4 | −260.24784 | 0.023 | 0.0126 |
| VASP | r2scan+rvv10 (spin) | 500 | Mn3V1Cl8 | 25.228 | 17 | −129.81549 |  | 0.0464 |
| VASP | r2scan+rvv10 (spin) | 500 | Mn3V1Cl8 | 25.228 | 17 | −129.85047 |  | 0.0459 |
| VASP | r2scan+rvv10 (spin) | 500 | Mn3V1Cl8 | 25.228 | 17 | −129.86613 |  | 0.0595 |
| VASP | r2scan+rvv10 (spin) | 500 | Mn3V1Cl8 | 25.228 | 17 | −129.83308 |  | 0.0435 |
| VASP | r2scan+rvv10 (spin) | 500 | V1Cl6Mn1 | 27.952 | 14 | −78.43890 |  | 0.1915 |
| VASP | r2scan+rvv10 (spin) | 600 | V1Cl6Mn1 | 22.985 | 14 | −78.69381 | 0.025 | 0.0109 |
| VASP | r2scan+rvv10 (spin) | 600 | V1Cl6Mn1 | 22.985 | 14 | −78.69352 | 0.002 | 0.0043 |
| VASP | r2scan+rvv10 (spin) | 600 | V1Cl6Mn1 | 22.985 | 100 | −78.69376 | 0.107 | 0.0047 |
| VASP | r2scan+rvv10 (spin) | 500 | V1Cl6Mn1 | 22.985 | 31 | −78.55842 |  | 0.3965 |
| VASP | r2scan+rvv10 (spin) | 500 | V1Cl6Mn1 | 22.985 | 31 | −78.65576 |  | 0.0070 |
| VASP | r2scan+rvv10 (spin) | 500 | V2Cl12Mn2 | 22.985 | 16 | −157.30830 |  | 0.0333 |
| VASP | r2scan+rvv10 (spin) | 500 | V1Cl6Mn1 | 22.985 | 31 | −78.65570 |  | 0.0072 |
| VASP | r2scan+rvv10 (spin) | 500 | V2Cl12Mn2 | 22.985 | 16 | −157.23431 |  | 0.2678 |
| VASP | r2scan+rvv10 (spin) | 500 | V1Cl6Mn1 | 22.985 | 31 | −78.65576 |  | 0.0068 |
| VASP | r2scan+rvv10 (spin) | 500 | V2Cl12Mn2 | 22.985 | 20 | −157.30061 |  | 0.0208 |
| VASP | r2scan+rvv10 (spin) | 500 | V1Cl6Mn1 | 22.985 | 36 | −78.65564 |  | 0.0071 |
| VASP | r2scan+rvv10 (spin) | 500 | V2Cl12Mn2 | 22.985 | 20 | −157.30206 |  | 0.0336 |
| VASP | r2scan+rvv10 (spin) | 500 | V2Cl12Mn2 | 22.985 | 20 | −157.21816 |  | 0.2893 |
| VASP | r2scan+rvv10 (spin) | 600 | V1Cl6Mn1 | 22.990 | 14 | −78.62723 | −0.071 | 0.0308 |
| VASP | r2scan+rvv10 (spin) | 600 | V1Cl6Mn1 | 22.985 | 63 | −78.69373 | 0.106 | 0.0047 |
| VASP | r2scan+rvv10 (spin) | 600 | V1Cl6Mn1 | 22.990 | 63 | −78.62768 | 0.034 | 0.0311 |
| VASP | r2scan+rvv10 (spin) | 500 | V1Cl6Mn1 | 27.952 | 38 | −78.43879 |  | 0.1913 |
| VASP | r2scan+rvv10 (spin) | 500 | V1Cl6Mn1 | 27.952 | 38 | −78.34471 |  | 0.3670 |
| VASP | r2scan+rvv10 (spin) | 500 | V2Cl12Mn2 | 27.952 | 22 | −156.87803 |  | 0.1927 |
| VASP | r2scan+rvv10 (spin) | 500 | V1Cl6Mn1 | 27.952 | 42 | −78.43894 |  | 0.1913 |
| VASP | r2scan+rvv10 (spin) | 500 | Mn2Cl6 | 25.170 | 5 | −77.27524 |  | 0.0605 |
| VASP | r2scan+rvv10 (spin) | 600 | Mn2Cl6 | 22.748 | 10 | −77.42331 | 0.033 | 0.0037 |
| VASP | r2scan+rvv10 (spin) | 600 | Mn2Cl6 | 22.687 | 10 | −77.42309 | −0.004 | 0.0010 |
| VASP | r2scan+rvv10 (spin) | 500 | Mn2Cl6 | 22.687 | 18 | −77.23897 |  | 0.0415 |
| VASP | r2scan+rvv10 (spin) | 500 | Mn2Cl6 | 22.687 | 18 | −77.38580 |  | 0.0040 |
| VASP | r2scan+rvv10 (spin) | 500 | Mn4Cl12 | 22.687 | 9 | −154.68195 |  | 0.0520 |
| VASP | r2scan+rvv10 (spin) | 500 | Mn4Cl12 | 22.687 | 9 | −154.55050 |  | 0.0691 |
| VASP | r2scan+rvv10 (spin) | 500 | Mn4Cl12 | 22.687 | 34 | −154.65778 |  | 0.2711 |
| VASP | r2scan+rvv10 (spin) | 500 | Mn2Cl6 | 22.687 | 24 | −77.38571 |  | 0.0053 |
| VASP | r2scan+rvv10 (spin) | 500 | Mn4Cl12 | 22.687 | 28 | −154.68908 |  | 0.2329 |
| VASP | r2scan+rvv10 (spin) | 500 | Mn2Cl6 | 22.687 | 20 | −77.38666 |  | 0.0053 |
| VASP | r2scan+rvv10 (spin) | 500 | Mn2Cl6 | 22.683 | 36 | −77.38092 |  | 0.1359 |
| VASP | r2scan+rvv10 (spin) | 500 | Mn2Cl6 | 22.687 | 14 | −77.38573 |  | 0.0087 |
| VASP | r2scan+rvv10 (spin) | 500 | Mn2Cl6 | 22.683 | 36 | −77.38312 |  | 0.1658 |
| VASP | r2scan+rvv10 (spin) | 500 | Mn2Cl6 | 22.683 | 36 | −77.29580 |  | 0.7417 |
| VASP | r2scan+rvv10 (spin) | 500 | Mn2Cl6 | 22.683 | 36 | −77.30451 |  | 0.7702 |
| VASP | r2scan+rvv10 (spin) | 600 | Mn2Cl6 | 22.840 | 26 | −77.76916 | 0.025 | 0.0120 |
| VASP | r2scan+rvv10 (spin) | 500 | Mn2Cl6 | 25.170 | 15 | −77.27675 |  | 0.0590 |
| VASP | r2scan+rvv10 (spin) | 500 | Mn2Cl6 | 25.170 | 15 | −77.14027 |  | 0.0755 |
| VASP | r2scan+rvv10 (spin) | 500 | Mn4Cl12 | 25.170 | 9 | −154.52790 |  | 0.0574 |
| VASP | r2scan+rvv10 (spin) | 500 | Mn2Cl6 | 25.170 | 18 | −77.27559 |  | 0.0595 |
| VASP | r2scan+rvv10 (spin) | 500 | Mn2Cl6 | 22.840 | 26 | −77.67620 |  | 0.0670 |
| VASP | r2scan+rvv10 (spin) | 500 | Mn2Cl6 | 22.840 | 26 | −77.73881 |  | 0.0139 |
| VASP | r2scan+rvv10 (spin) | 500 | Mn4Cl12 | 22.840 | 13 | −155.39897 |  | 0.0690 |
| VASP | r2scan+rvv10 (spin) | 500 | Mn1Fe2Cl8 | 31.571 | 8 | −105.63683 |  | 0.0737 |
| VASP | r2scan+rvv10 (spin) | 600 | Mn1Fe2Cl8 | 25.958 | 5 | −106.05357 | 0.040 | 0.0085 |
| VASP | r2scan+rvv10 (spin) | 600 | Mn1Fe2Cl8 | 25.608 | 8 | −106.06134 | −0.015 | 0.0044 |
| VASP | r2scan+rvv10 (spin) | 500 | Mn1Fe2Cl8 | 25.608 | 8 | −106.12119 |  | 0.2194 |
| VASP | r2scan+rvv10 (spin) | 500 | Mn1Fe2Cl8 | 25.608 | 8 | −105.90133 |  | 0.0160 |
| VASP | r2scan+rvv10 (spin) | 500 | Mn1Fe2Cl8 | 25.608 | 8 | −106.03639 |  | 0.3490 |
| VASP | r2scan+rvv10 (spin) | 500 | Mn2Fe4Cl16 | 25.608 | 4 | −212.05610 |  | 0.1766 |
| VASP | r2scan+rvv10 (spin) | 500 | Mn2Fe4Cl16 | 25.608 | 6 | −212.28363 |  | 0.2206 |
| VASP | r2scan+rvv10 (spin) | 500 | Mn1Fe2Cl8 | 25.608 | 9 | −105.90224 |  | 0.0162 |
| VASP | r2scan+rvv10 (spin) | 500 | Mn2Fe4Cl16 | 25.608 | 10 | −212.26252 |  | 0.2210 |
| VASP | r2scan+rvv10 (spin) | 500 | Mn1Fe2Cl8 | 25.608 | 13 | −105.90204 |  | 0.0162 |
| VASP | r2scan+rvv10 (spin) | 500 | Mn2Fe4Cl16 | 25.608 | 4 | −212.03402 |  | 0.1732 |
| VASP | r2scan+rvv10 (spin) | 600 | Mn2Fe4Cl16 | 25.016 | 5 | −212.67282 | −0.003 | 0.0107 |
| VASP | r2scan+rvv10 (spin) | 500 | Mn1Fe2Cl8 | 31.571 | 17 | −105.63605 |  | 0.0738 |
| VASP | r2scan+rvv10 (spin) | 500 | Mn1Fe2Cl8 | 31.571 | 17 | −105.82440 |  | 0.1913 |
| VASP | r2scan+rvv10 (spin) | 500 | Mn2Fe4Cl16 | 31.571 | 9 | −211.51089 |  | 0.1224 |
| VASP | r2scan+rvv10 (spin) | 500 | Mn1Fe2Cl8 | 31.571 | 18 | −105.63615 |  | 0.0737 |
| VASP | r2scan+rvv10 (spin) | 500 | Mn2V1Cl6 | 25.112 | 9 | −97.36431 |  | 0.0296 |
| VASP | r2scan+rvv10 (spin) | 600 | Mn2V1Cl6 | 22.340 | 6 | −97.53576 | −0.079 | 0.0124 |
| VASP | r2scan+rvv10 (spin) | 600 | Mn2V1Cl6 | 22.258 | 9 | −97.53794 | 0.012 | 0.0024 |
| VASP | r2scan+rvv10 (spin) | 500 | Mn2V1Cl6 | 22.258 | 9 | −97.54053 |  | 0.1163 |
| VASP | r2scan+rvv10 (spin) | 500 | Mn2V1Cl6 | 22.258 | 9 | −97.48996 |  | 0.0065 |
| VASP | r2scan+rvv10 (spin) | 500 | Mn2V1Cl6 | 22.258 | 9 | −97.51937 |  | 0.1428 |
| VASP | r2scan+rvv10 (spin) | 500 | Mn4V2Cl12 | 22.258 | 10 | −195.06799 |  | 0.0753 |
| VASP | r2scan+rvv10 (spin) | 500 | Mn2V1Cl6 | 22.258 | 13 | −97.49003 |  | 0.0065 |
| VASP | r2scan+rvv10 (spin) | 500 | Mn4V2Cl12 | 22.258 | 6 | −195.08547 |  | 0.0729 |
| VASP | r2scan+rvv10 (spin) | 500 | Mn2V1Cl6 | 22.258 | 11 | −97.48994 |  | 0.0063 |
| VASP | r2scan+rvv10 (spin) | 500 | Mn4V2Cl12 | 22.258 | 6 | −195.08341 |  | 0.0708 |
| VASP | r2scan+rvv10 (spin) | 500 | Mn2V1Cl6 | 22.258 | 9 | −97.48975 |  | 0.0062 |
| VASP | r2scan+rvv10 (spin) | 600 | Mn2V1Cl6 | 22.258 | 36 | −97.58912 | −0.144 | 0.1119 |
| VASP | r2scan+rvv10 (spin) | 500 | Mn2V1Cl6 | 25.112 | 28 | −97.36429 |  | 0.0300 |
| VASP | r2scan+rvv10 (spin) | 500 | Mn2V1Cl6 | 25.112 | 28 | −97.40177 |  | 0.1157 |
| VASP | r2scan+rvv10 (spin) | 500 | Mn2V1Cl6 | 25.112 | 28 | −97.38515 |  | 0.1185 |
| VASP | r2scan+rvv10 | 600 | O1H2 | 650.000 | 1 | −15.06425 | −0.002 | 0.0013 |
| VASP | r2scan+rvv10 | 600 | O1H2 | 650.000 | 1 | −15.06426 | −0.002 | 0.0012 |
| VASP | r2scan+rvv10 | 600 | Cl1H1 | 975.000 | 1 | −10.09777 | −0.000 | 0.0006 |
| VASP | r2scan+rvv10 | 600 | Cl1H1 | 975.000 | 1 | −10.09772 | −0.000 | 0.0006 |
| VASP | r2scan+rvv10 (spin) | 500 | Fe1Cl2 | 23.590 | 10 | −29.93601 |  | 0.0219 |
| VASP | r2scan+rvv10 (spin) | 600 | Fe1Cl2 | 20.627 | 16 | −30.02787 | −0.086 | 0.0218 |
| VASP | r2scan+rvv10 (spin) | 600 | Fe1Cl2 | 20.717 | 16 | −30.02764 | −0.029 | 0.0032 |
| VASP | r2scan+rvv10 | 500 | Fe1Cl2 | 20.717 | 35 | −28.54635 |  | 1.4086 |
| VASP | r2scan+rvv10 (spin) | 500 | Fe1Cl2 | 20.717 | 35 | −29.98429 |  | 0.0119 |
| VASP | r2scan+rvv10 (spin) | 500 | Fe2Cl4 | 20.717 | 46 | −59.75541 |  | 0.0885 |
| VASP | r2scan+rvv10 (spin) | 500 | Fe2Cl4 | 20.717 | 20 | −59.97144 |  | 0.0104 |
| VASP | r2scan+rvv10 (spin) | 500 | Fe2Cl4 | 20.717 | 42 | −60.07483 |  | 0.0891 |
| VASP | r2scan+rvv10 (spin) | 500 | Fe1Cl2 | 20.713 | 60 | −29.97148 |  | 0.0483 |
| VASP | r2scan+rvv10 (spin) | 500 | Fe1Cl2 | 20.717 | 28 | −29.97498 |  | 0.0009 |
| VASP | r2scan+rvv10 (spin) | 500 | Fe1Cl2 | 20.713 | 60 | −30.04646 |  | 0.0682 |
| VASP | r2scan+rvv10 (spin) | 500 | Fe2Cl4 | 20.713 | 31 | −59.74487 |  | 0.0626 |
| VASP | r2scan+rvv10 (spin) | 500 | Fe1Cl2 | 20.717 | 28 | −29.97624 |  | 0.0064 |
| VASP | r2scan+rvv10 (spin) | 500 | Fe2Cl4 | 20.713 | 31 | −59.75243 |  | 0.1322 |
| VASP | r2scan+rvv10 (spin) | 600 | Fe2Cl4 | 21.404 | 13 | −60.22400 | −0.052 | 0.0020 |
| VASP | r2scan+rvv10 (spin) | 600 | Fe1Cl2 | 21.182 | 23 | −30.12440 | 0.028 | 0.0056 |
| VASP | r2scan+rvv10 (spin) | 500 | Fe1Cl2 | 23.590 | 32 | −29.92734 |  | 0.0209 |
| VASP | r2scan+rvv10 (spin) | 500 | Fe2Cl4 | 23.590 | 46 | −59.67540 |  | 0.0858 |
| VASP | r2scan+rvv10 (spin) | 500 | Fe1Cl2 | 23.590 | 35 | −29.93609 |  | 0.0245 |
| VASP | r2scan+rvv10 (spin) | 500 | Fe1Cl2 | 21.182 | 44 | −29.95621 |  | 0.0886 |
| VASP | r2scan+rvv10 (spin) | 500 | Fe2Cl4 | 21.182 | 25 | −59.74052 |  | 0.0682 |
| VASP | r2scan+rvv10 (spin) | 500 | Fe1Cl2 | 21.182 | 46 | −29.95397 |  | 0.0881 |
| VASP | r2scan+rvv10 (spin) | 500 | Fe2Cl4 | 21.182 | 25 | −60.12702 |  | 0.0153 |
| VASP | r2scan+rvv10 (spin) | 500 | Fe2Cl4 | 21.182 | 50 | −60.12331 |  | 0.0336 |
| VASP | r2scan+rvv10 (spin) | 500 | Fe1Cl2 | 21.182 | 57 | −29.96447 |  | 0.0884 |
| VASP | r2scan+rvv10 (spin) | 600 | Fe2Cl4 | 21.182 | 91 | −60.24792 | 0.097 | 0.0331 |
| VASP | r2scan+rvv10 (spin) | 500 | H1V3O6 | 9.624 | 19 | −110.20260 |  | 0.4231 |
| VASP | r2scan+rvv10 (spin) | 600 | H1V3O6 | 9.506 | 19 | −110.28250 | 0.139 | 0.0371 |
| VASP | r2scan+rvv10 (spin) | 600 | H1V3O6 | 9.506 | 84 | −110.28230 | 0.150 | 0.0366 |
| VASP | r2scan+rvv10 | 500 | H1V3O6 | 9.506 | 40 | −108.61021 |  | 0.4736 |
| VASP | r2scan+rvv10 (spin) | 500 | H1V3O6 | 9.506 | 40 | −110.22696 |  | 0.0719 |
| VASP | r2scan+rvv10 (spin) | 500 | H1V3O6 | 9.506 | 40 | −110.08094 |  | 0.5529 |
| VASP | r2scan+rvv10 (spin) | 500 | H1V3O6 | 9.506 | 40 | −110.08663 |  | 0.5582 |
| VASP | r2scan+rvv10 (spin) | 500 | H1V3O6 | 9.506 | 40 | −109.92530 |  | 0.7078 |
| VASP | r2scan+rvv10 (spin) | 500 | H2V6O12 | 9.506 | 32 | −220.08107 |  | 0.8858 |
| VASP | r2scan+rvv10 (spin) | 500 | H1V3O6 | 9.506 | 40 | −110.22692 |  | 0.0707 |
| VASP | r2scan+rvv10 (spin) | 500 | H2V6O12 | 9.506 | 24 | −220.42025 |  | 0.0945 |
| VASP | r2scan+rvv10 (spin) | 500 | H1V3O6 | 9.506 | 39 | −110.22835 |  | 0.0709 |
| VASP | r2scan+rvv10 (spin) | 500 | H2V6O12 | 9.506 | 32 | −220.08178 |  | 0.8686 |
| VASP | r2scan+rvv10 (spin) | 600 | H2V6O12 | 9.508 | 19 | −220.29145 | −0.006 | 0.0208 |
| VASP | r2scan+rvv10 (spin) | 600 | H2V6O12 | 9.508 | 76 | −220.29141 | 0.015 | 0.0199 |
| VASP | r2scan+rvv10 (spin) | 600 | H1V3O6 | 9.506 | 86 | −110.28238 | 0.162 | 0.0374 |
| VASP | r2scan+rvv10 (spin) | 500 | Cl8Fe3 | 28.870 | 8 | −103.61249 |  | 0.1436 |
| VASP | r2scan+rvv10 (spin) | 600 | Cl8Fe3 | 24.703 | 8 | −104.00658 | −0.029 | 0.0090 |
| VASP | r2scan+rvv10 (spin) | 600 | Cl8Fe3 | 24.602 | 9 | −104.00720 | 0.004 | 0.0033 |
| VASP | r2scan+rvv10 (spin) | 600 | Cl8Fe3 | 24.602 | 34 | −104.00668 | 0.130 | 0.0028 |
| VASP | r2scan+rvv10 | 500 | Cl8Fe3 | 24.602 | 12 | −96.32349 |  | 1.5105 |
| VASP | r2scan+rvv10 (spin) | 500 | Cl8Fe3 | 24.602 | 12 | −103.79492 |  | 0.0206 |
| VASP | r2scan+rvv10 (spin) | 500 | Cl8Fe3 | 24.602 | 12 | −103.63121 |  | 0.2189 |
| VASP | r2scan+rvv10 (spin) | 500 | Cl16Fe6 | 24.602 | 6 | −207.22316 |  | 0.1695 |
| VASP | r2scan+rvv10 (spin) | 500 | Cl8Fe3 | 24.602 | 12 | −103.73901 |  | 0.5914 |
| VASP | r2scan+rvv10 (spin) | 500 | Cl16Fe6 | 24.602 | 9 | −207.63659 |  | 0.0137 |
| VASP | r2scan+rvv10 (spin) | 500 | Cl8Fe3 | 24.602 | 13 | −103.79593 |  | 0.0199 |
| VASP | r2scan+rvv10 (spin) | 500 | Cl16Fe6 | 24.602 | 14 | −207.61611 |  | 0.0148 |
| VASP | r2scan+rvv10 (spin) | 500 | Cl8Fe3 | 24.602 | 17 | −103.79576 |  | 0.0203 |
| VASP | r2scan+rvv10 (spin) | 500 | Cl16Fe6 | 24.602 | 8 | −207.80457 |  | 0.1699 |
| VASP | r2scan+rvv10 (spin) | 600 | Cl16Fe6 | 24.618 | 7 | −208.24508 | −0.008 | 0.0165 |
| VASP | r2scan+rvv10 (spin) | 500 | Cl8Fe3 | 28.870 | 18 | −103.61205 |  | 0.1433 |
| VASP | r2scan+rvv10 (spin) | 500 | Cl8Fe3 | 28.870 | 18 | −103.48725 |  | 0.1618 |
| VASP | r2scan+rvv10 (spin) | 500 | Cl16Fe6 | 28.870 | 11 | −207.43055 |  | 0.1714 |
| VASP | r2scan+rvv10 (spin) | 500 | Cl8Fe3 | 28.870 | 18 | −103.61222 |  | 0.1434 |
| VASP | r2scan+rvv10 (spin) | 500 | Mn1Cl2 | 24.153 | 12 | −32.47800 |  | 0.0314 |
| VASP | r2scan+rvv10 (spin) | 600 | Mn1Cl2 | 22.518 | 12 | −32.50742 | 0.054 | 0.0186 |
| VASP | r2scan+rvv10 (spin) | 600 | Mn1Cl2 | 22.509 | 12 | −32.50736 | −0.005 | 0.0010 |
| VASP | r2scan+rvv10 (spin) | 500 | Mn2Cl4 | 22.509 | 13 | −64.99254 |  | 0.0132 |
| VASP | r2scan+rvv10 (spin) | 500 | Mn1Cl2 | 22.509 | 14 | −32.49393 |  | 0.0040 |
| VASP | r2scan+rvv10 (spin) | 500 | Mn1Cl2 | 22.509 | 12 | −32.49312 |  | 0.0046 |
| VASP | r2scan+rvv10 (spin) | 500 | Mn2Cl4 | 22.509 | 7 | −64.98935 |  | 0.0037 |
| VASP | r2scan+rvv10 (spin) | 500 | Mn2Cl4 | 22.509 | 16 | −64.99247 |  | 0.0136 |
| VASP | r2scan+rvv10 (spin) | 600 | Mn1Cl2 | 22.509 | 40 | −32.50826 | 0.140 | 0.0011 |
| VASP | r2scan+rvv10 (spin) | 500 | V2O4 | 9.779 | 15 | −70.80992 |  | 0.0001 |
| VASP | r2scan+rvv10 (spin) | 600 | V2O4 | 9.656 | 24 | −70.82915 | 0.282 | 0.0129 |
| VASP | r2scan+rvv10 | 500 | V2O4 | 9.656 | 36 | −70.33132 |  | 0.1466 |
| VASP | r2scan+rvv10 (spin) | 500 | V2O4 | 9.656 | 36 | −70.79242 |  | 0.0370 |
| VASP | r2scan+rvv10 (spin) | 500 | V2O4 | 9.656 | 36 | −70.51815 |  | 0.0458 |
| VASP | r2scan+rvv10 (spin) | 500 | V4O8 | 9.656 | 20 | −141.09201 |  | 0.5440 |
| VASP | r2scan+rvv10 (spin) | 500 | V4O8 | 9.656 | 28 | −141.24445 |  | 0.0790 |
| VASP | r2scan+rvv10 (spin) | 500 | V4O8 | 9.656 | 18 | −141.09711 |  | 0.5009 |
| VASP | r2scan+rvv10 (spin) | 500 | V2O4 | 9.656 | 36 | −70.79461 |  | 0.0437 |
| VASP | r2scan+rvv10 (spin) | 600 | V4O8 | 9.644 | 15 | −141.08276 | 0.133 | 0.0161 |
| VASP | r2scan+rvv10 (spin) | 600 | V2O4 | 9.656 | 90 | −70.82967 | 0.245 | 0.0396 |
| VASP | r2scan+rvv10 (spin) | 600 | V4O8 | 9.644 | 50 | −141.08180 | 0.189 | 0.0176 |
| VASP | r2scan+rvv10 (spin) | 600 | V4O8 | 9.704 | 15 | −141.38358 | 0.290 | 0.0305 |
| VASP | r2scan+rvv10 (spin) | 600 | V4O8 | 9.704 | 30 | −141.38592 | 0.296 | 0.0263 |
| VASP | r2scan+rvv10 (spin) | 500 | V1Cl2O1 | 20.496 | 17 | −40.75347 |  | 0.0169 |
| VASP | r2scan+rvv10 (spin) | 600 | V1Cl2O1 | 18.208 | 17 | −40.83056 | 0.051 | 0.0026 |
| VASP | r2scan+rvv10 (spin) | 600 | V1Cl2O1 | 18.191 | 17 | −40.83061 | −0.002 | 0.0019 |
| VASP | r2scan+rvv10 (spin) | 600 | V1Cl2O1 | 18.191 | 59 | −40.83183 | 0.091 | 0.0033 |
| VASP | r2scan+rvv10 | 500 | V1Cl2O1 | 18.191 | 32 | −40.30450 |  | 0.1149 |
| VASP | r2scan+rvv10 (spin) | 500 | V1Cl2O1 | 18.191 | 32 | −40.80848 |  | 0.0040 |
| VASP | r2scan+rvv10 (spin) | 500 | V2Cl4O2 | 18.191 | 39 | −81.61989 |  | 0.0721 |
| VASP | r2scan+rvv10 (spin) | 500 | V1Cl2O1 | 18.191 | 48 | −40.80841 |  | 0.0030 |
| VASP | r2scan+rvv10 (spin) | 500 | V2Cl4O2 | 18.191 | 32 | −81.60470 |  | 0.0013 |
| VASP | r2scan+rvv10 (spin) | 500 | V1Cl2O1 | 18.191 | 48 | −40.80882 |  | 0.0045 |
| VASP | r2scan+rvv10 (spin) | 500 | V2Cl4O2 | 18.191 | 26 | −81.61196 |  | 0.0690 |
| VASP | r2scan+rvv10 (spin) | 500 | V1Cl2O1 | 18.191 | 33 | −40.80819 |  | 0.0040 |
| VASP | r2scan+rvv10 (spin) | 500 | V2Cl4O2 | 18.191 | 25 | −81.61952 |  | 0.0019 |
| VASP | r2scan+rvv10 (spin) | 500 | V4Cl8O4 | 18.191 | 28 | −163.24463 |  | 0.1436 |
| VASP | r2scan+rvv10 (spin) | 500 | V1Cl2O1 | 18.191 | 59 | −40.80826 |  | 0.0030 |
| VASP | r2scan+rvv10 (spin) | 600 | V4Cl8O4 | 18.191 | 28 | −163.33868 | −0.003 | 0.1435 |
| VASP | r2scan+rvv10 (spin) | 500 | V1Cl2O1 | 20.496 | 40 | −40.75410 |  | 0.0167 |
| VASP | r2scan+rvv10 (spin) | 500 | V2Cl4O2 | 20.496 | 39 | −81.50440 |  | 0.0833 |
| VASP | r2scan+rvv10 (spin) | 500 | V1Cl2O1 | 20.496 | 48 | −40.75419 |  | 0.0162 |
| VASP | r2scan+rvv10 (spin) | 500 | V2Cl4O2 | 20.496 | 39 | −81.49617 |  | 0.0747 |
| VASP | r2scan+rvv10 (spin) | 500 | V1Cl2O1 | 20.496 | 49 | −40.75427 |  | 0.0172 |
| VASP | r2scan+rvv10 (spin) | 500 | Mn4Cl8 | 23.722 | 3 | −129.93131 |  | 0.0188 |
| VASP | r2scan+rvv10 (spin) | 600 | Mn4Cl8 | 22.782 | 3 | −130.01246 | 0.038 | 0.0064 |
| VASP | r2scan+rvv10 (spin) | 500 | Mn4Cl8 | 22.782 | 5 | −129.97520 |  | 0.0168 |
| VASP | r2scan+rvv10 (spin) | 500 | Mn4Cl8 | 22.782 | 3 | −129.96115 |  | 0.0047 |
| VASP | r2scan+rvv10 (spin) | 500 | Mn8Cl16 | 22.782 | 4 | −259.92844 |  | 0.0564 |
| VASP | r2scan+rvv10 (spin) | 600 | Mn4Cl8 | 22.782 | 13 | −130.02904 | 0.024 | 0.0176 |
| VASP | r2scan+rvv10 (spin) | 500 | V2O4 | 9.792 | 20 | −70.80802 |  | 0.0071 |
| VASP | r2scan+rvv10 (spin) | 600 | V2O4 | 9.671 | 35 | −70.82908 | −0.099 | 0.0090 |
| VASP | r2scan+rvv10 | 500 | V2O4 | 9.671 | 52 | −70.32612 |  | 0.0053 |
| VASP | r2scan+rvv10 (spin) | 500 | V2O4 | 9.671 | 52 | −70.78714 |  | 0.0175 |
| VASP | r2scan+rvv10 (spin) | 500 | V2O4 | 9.671 | 52 | −70.46719 |  | 0.0710 |
| VASP | r2scan+rvv10 (spin) | 500 | V4O8 | 9.671 | 30 | −141.09728 |  | 0.4044 |
| VASP | r2scan+rvv10 (spin) | 500 | V2O4 | 9.671 | 54 | −70.79001 |  | 0.0583 |
| VASP | r2scan+rvv10 (spin) | 500 | V4O8 | 9.671 | 40 | −141.23201 |  | 0.0415 |
| VASP | r2scan+rvv10 (spin) | 500 | V4O8 | 9.671 | 27 | −141.10812 |  | 0.3626 |
| VASP | r2scan+rvv10 (spin) | 500 | V2O4 | 9.671 | 54 | −70.79463 |  | 0.0489 |
| VASP | r2scan+rvv10 (spin) | 600 | V2O4 | 9.671 | 141 | −70.83120 | −0.156 | 0.0786 |
| VASP | r2scan+rvv10 (spin) | 500 | Mn3Fe1Cl8 | 24.786 | 7 | −127.36947 |  | 0.1252 |
| VASP | r2scan+rvv10 (spin) | 600 | Mn3Fe1Cl8 | 22.298 | 7 | −127.62072 | −0.016 | 0.0166 |
| VASP | r2scan+rvv10 (spin) | 600 | Mn3Fe1Cl8 | 22.153 | 9 | −127.62300 | −0.004 | 0.0135 |
| VASP | r2scan+rvv10 (spin) | 600 | Mn3Fe1Cl8 | 22.153 | 34 | −127.62317 | 0.200 | 0.0134 |
| VASP | r2scan+rvv10 (spin) | 500 | Mn3Fe1Cl8 | 22.153 | 14 | −127.53282 |  | 0.0276 |
| VASP | r2scan+rvv10 (spin) | 500 | Mn3Fe1Cl8 | 22.153 | 14 | −127.51781 |  | 0.0104 |
| VASP | r2scan+rvv10 (spin) | 500 | Mn3Fe1Cl8 | 22.153 | 14 | −127.51832 |  | 0.0252 |
| VASP | r2scan+rvv10 (spin) | 500 | Mn3Fe1Cl8 | 22.153 | 14 | −127.51746 |  | 0.1723 |
| VASP | r2scan+rvv10 (spin) | 600 | Mn3Fe1Cl8 | 22.138 | 7 | −127.64297 | −0.026 | 0.0069 |
| VASP | r2scan+rvv10 (spin) | 500 | Mn3Fe1Cl8 | 24.786 | 17 | −127.37648 |  | 0.0781 |
| VASP | r2scan+rvv10 (spin) | 500 | Mn3Fe1Cl8 | 24.786 | 17 | −127.37918 |  | 0.0970 |
| VASP | r2scan+rvv10 (spin) | 500 | Mn3Fe1Cl8 | 24.786 | 17 | −127.36903 |  | 0.1127 |
| VASP | r2scan+rvv10 (spin) | 500 | Mn3Fe1Cl8 | 24.786 | 17 | −127.38562 |  | 0.0725 |
| VASP | r2scan+rvv10 (spin) | 500 | Mn1V2Cl6 | 24.496 | 9 | −97.38248 |  | 0.0447 |
| VASP | r2scan+rvv10 (spin) | 600 | Mn1V2Cl6 | 21.951 | 6 | −97.54356 | −0.019 | 0.0101 |
| VASP | r2scan+rvv10 (spin) | 600 | Mn1V2Cl6 | 21.963 | 9 | −97.54523 | 0.000 | 0.0018 |
| VASP | r2scan+rvv10 (spin) | 500 | Mn1V2Cl6 | 21.963 | 9 | −97.54424 |  | 0.1642 |
| VASP | r2scan+rvv10 (spin) | 500 | Mn1V2Cl6 | 21.963 | 9 | −97.49068 |  | 0.0054 |
| VASP | r2scan+rvv10 (spin) | 500 | Mn2V4Cl12 | 21.963 | 10 | −195.13601 |  | 0.1153 |
| VASP | r2scan+rvv10 (spin) | 500 | Mn1V2Cl6 | 21.963 | 13 | −97.49172 |  | 0.0055 |
| VASP | r2scan+rvv10 (spin) | 500 | Mn1V2Cl6 | 21.963 | 9 | −97.55257 |  | 0.2112 |
| VASP | r2scan+rvv10 (spin) | 500 | Mn2V4Cl12 | 21.963 | 6 | −195.15596 |  | 0.1102 |
| VASP | r2scan+rvv10 (spin) | 500 | Mn1V2Cl6 | 21.963 | 11 | −97.49152 |  | 0.0054 |
| VASP | r2scan+rvv10 (spin) | 500 | Mn2V4Cl12 | 21.963 | 6 | −195.15551 |  | 0.1086 |
| VASP | r2scan+rvv10 (spin) | 500 | Mn1V2Cl6 | 21.963 | 9 | −97.49150 |  | 0.0054 |
| VASP | r2scan+rvv10 (spin) | 500 | Mn2V4Cl12 | 21.963 | 10 | −195.13677 |  | 0.1111 |
| VASP | r2scan+rvv10 (spin) | 600 | Mn2V4Cl12 | 21.662 | 6 | −195.31899 | −0.029 | 0.0241 |
| VASP | r2scan+rvv10 (spin) | 500 | Mn1V2Cl6 | 24.496 | 28 | −97.38282 |  | 0.0451 |
| VASP | r2scan+rvv10 (spin) | 500 | Mn1V2Cl6 | 24.496 | 28 | −97.42490 |  | 0.1285 |
| VASP | r2scan+rvv10 (spin) | 500 | Mn2V4Cl12 | 24.496 | 22 | −194.88080 |  | 0.0987 |
| VASP | r2scan+rvv10 (spin) | 500 | Mn1V2Cl6 | 24.496 | 29 | −97.38257 |  | 0.0430 |
| VASP | r2scan+rvv10 (spin) | 500 | V6Cl16 | 25.351 | 3 | −223.83118 |  | 0.0556 |
| VASP | r2scan+rvv10 (spin) | 600 | V6Cl16 | 22.272 | 6 | −224.30444 | −0.075 | 0.0242 |
| VASP | r2scan+rvv10 (spin) | 600 | V6Cl16 | 22.358 | 6 | −224.30594 | −0.004 | 0.0077 |
| VASP | r2scan+rvv10 | 500 | V6Cl16 | 22.358 | 7 | −215.15627 |  | 0.0741 |
| VASP | r2scan+rvv10 (spin) | 500 | V6Cl16 | 22.358 | 7 | −224.19802 |  | 0.0132 |
| VASP | r2scan+rvv10 (spin) | 500 | V6Cl16 | 22.358 | 13 | −224.06836 |  | 0.2103 |
| VASP | r2scan+rvv10 (spin) | 500 | V6Cl16 | 22.358 | 7 | −224.18906 |  | 0.0102 |
| VASP | r2scan+rvv10 (spin) | 600 | V6Cl16 | 22.332 | 6 | −224.29656 | −0.003 | 0.0042 |
| VASP | r2scan+rvv10 (spin) | 600 | V6Cl16 | 22.358 | 24 | −224.33114 | 0.029 | 0.0058 |
| VASP | r2scan+rvv10 (spin) | 600 | V6Cl16 | 22.332 | 24 | −224.32215 | 0.078 | 0.0042 |
| VASP | r2scan+rvv10 (spin) | 500 | V6Cl16 | 25.351 | 7 | −223.85523 |  | 0.0547 |
| VASP | r2scan+rvv10 (spin) | 500 | V6Cl16 | 25.351 | 13 | −223.70489 |  | 0.1781 |
| VASP | r2scan+rvv10 (spin) | 500 | V6Cl16 | 25.351 | 7 | −223.85315 |  | 0.0534 |
| VASP | r2scan+rvv10 (spin) | 500 | V2H3O5 | 8.590 | 23 | −90.47640 |  | 0.5265 |
| VASP | r2scan+rvv10 (spin) | 600 | V2H3O5 | 8.490 | 23 | −90.53168 | 0.007 | 0.0079 |
| VASP | r2scan+rvv10 (spin) | 600 | V2H3O5 | 8.490 | 86 | −90.53207 | −0.047 | 0.0070 |
| VASP | r2scan+rvv10 | 500 | V2H3O5 | 8.490 | 40 | −89.09667 |  | 1.2127 |
| VASP | r2scan+rvv10 (spin) | 500 | V2H3O5 | 8.490 | 40 | −90.49573 |  | 0.0602 |
| VASP | r2scan+rvv10 (spin) | 500 | V2H3O5 | 8.490 | 40 | −90.22378 |  | 1.4796 |
| VASP | r2scan+rvv10 (spin) | 500 | V4H6O10 | 8.490 | 32 | −180.98771 |  | 0.4380 |
| VASP | r2scan+rvv10 (spin) | 500 | V2H3O5 | 8.490 | 40 | −90.49647 |  | 0.0602 |
| VASP | r2scan+rvv10 (spin) | 500 | V4H6O10 | 8.490 | 20 | −180.99088 |  | 0.0678 |
| VASP | r2scan+rvv10 (spin) | 500 | V4H6O10 | 8.490 | 31 | −180.98429 |  | 0.4353 |
| VASP | r2scan+rvv10 (spin) | 500 | V2H3O5 | 8.490 | 39 | −90.49417 |  | 0.0598 |
| VASP | r2scan+rvv10 (spin) | 500 | V4H6O10 | 8.490 | 32 | −180.46134 |  | 1.5912 |
| VASP | r2scan+rvv10 (spin) | 600 | V4H6O10 | 8.467 | 19 | −180.69446 | 0.086 | 0.0074 |
| VASP | r2scan+rvv10 (spin) | 600 | V4H6O10 | 8.457 | 19 | −181.09167 | 0.014 | 0.0271 |
| VASP | r2scan+rvv10 (spin) | 600 | V2H3O5 | 8.490 | 69 | −90.53210 | −0.053 | 0.0063 |
